# Optical properties: Sr3Y13Al4, polymorph S14

Sr3Y13Al4 is treated as an alloy, with no charges.

Optical properties of Sr3Y13Al4 in polymorph S14
Structure: S14 (Cm), 20 atoms
Method: independent electrons in r²SCAN+rVV10, with an assumed damping of 0.1 eV
Left out: excitons, local fields (not in the ±; a field response has them), transitions that need a phonon, spin–orbit coupling in the spectrum, bands over 19 eV up, off-diagonal parts between bands
Not reliable: VASP's plasma energy along an axis with only two k-points, where symmetry can cancel the velocity, and so the anisotropy and the infrared along it
Not in the ±: the smearing and the few k-points, which can lower or raise VASP's plasma energy, in other structures often by over 10%


VASP, squared plasma energy along x, y, z (eV²; no gap; filling smeared by 0.2 eV; no spin)
8×5×2: 3.268, 1.394, 0.705
9×5×2: 2.824, 1.457, 0.670
10×6×2: 3.089, 1.498, 0.829
mean: 3.060, 1.450, 0.735
no free electrons' plasma edge (ε₁ is already positive at 0.1 eV) along: x, y, z

Highest prominent peak of the loss function below 19 eV
11.9 eV: 3.67

Colour of reflected daylight (CIELAB)
L* 78, a* 0, b* 3

Values (of the mean spectrum of three close k-meshes; ± is their scatter, and at least the last digit; the count along a₃ wasn't varied)
Plasma energy of the free electrons, as a root mean square (eV): 1.32 ± 0.03
Least principal plasma energy (eV): 0.85 ± 0.05
Greatest principal plasma energy (eV): 1.75 ± 0.06
Reflectance at 193 nm (%): 33.3 ± 0.1
Reflectance at 450 nm (%): 50.8 ± 0.1
Reflectance at 589 nm (%): 54.8 ± 0.1
Reflectance at 1550 nm (%): 64.7 ± 0.3

Wall time and hardware
Rough PBE steps, only to start the orbitals (for the spectrum), in VASP at 600 eV, 20 atoms of S14 (Cm), 46 k-points, 112 bands: 449 s on 16 CPU cores (AMD EPYC)
r²SCAN+rVV10, self-consistent (for the spectrum), in VASP at 600 eV, 20 atoms of S14 (Cm), 46 k-points, 112 bands: 4005 s on 16 CPU cores (AMD EPYC)
r²SCAN+rVV10, dielectric function at the held density (for the spectrum), in VASP at 600 eV, 20 atoms of S14 (Cm), 42 k-points, 288 bands: 733 s on 16 CPU cores (AMD EPYC)
r²SCAN+rVV10, dielectric function at the held density (for the spectrum), in VASP at 600 eV, 20 atoms of S14 (Cm), 46 k-points, 288 bands: 853 s on 16 CPU cores (AMD EPYC)
r²SCAN+rVV10, dielectric function at the held density (for the spectrum), in VASP at 600 eV, 20 atoms of S14 (Cm), 64 k-points, 288 bands: 1209 s on 16 CPU cores (AMD EPYC)

Further known sources of error: the limited number of empty bands.
